# Phonons of ZnWO4 in DFT: Al2ZnW3O13

Calculated with VASP (r²SCAN+rVV10) and phonopy.

## The displacements

| Run | Atom | Displacement (Å) | Energy above the undisplaced cell (meV) | Restoring force over displacement (eV/Å²) | Electronic steps |
| --- | --- | --- | --- | --- | --- |
| 1 | O 1 | −0.0171 −0.0104 −0.0000 | 2.89 | 12.674 | 15 |
| 2 | O 1 | −0.0171 0.0104 −0.0000 | 3.79 | 17.350 | 13 |
| 3 | O 1 | 0.0001 0.0100 −0.0173 | 4.27 | 20.904 | 13 |
| 4 | O 33 | −0.0171 −0.0104 −0.0000 | 1.82 | 8.367 | 13 |
| 5 | O 33 | −0.0171 0.0104 −0.0000 | 6.53 | 29.862 | 12 |
| 6 | O 33 | 0.0001 0.0100 −0.0173 | 4.34 | 20.119 | 12 |
| 7 | Zn 65 | −0.0171 −0.0104 −0.0000 | 1.87 | 7.981 | 13 |
| 8 | Zn 65 | 0.0001 0.0100 −0.0173 | 1.66 | 8.680 | 13 |
| 9 | W 81 | −0.0171 −0.0104 −0.0000 | 9.55 | 45.865 | 14 |
| 10 | W 81 | 0.0001 0.0100 −0.0173 | 9.23 | 46.905 | 13 |
| 11 | O 1 | 0.0171 0.0104 0.0000 | 2.35 | 12.940 | 17 |
| 12 | O 1 | 0.0171 −0.0104 0.0000 | 3.27 | 17.403 | 14 |
| 13 | O 1 | −0.0001 −0.0100 0.0173 | 4.05 | 20.118 | 14 |
| 14 | O 33 | 0.0171 0.0104 0.0000 | 1.61 | 8.193 | 14 |
| 15 | O 33 | 0.0171 −0.0104 0.0000 | 5.99 | 32.198 | 13 |
| 16 | O 33 | −0.0001 −0.0100 0.0173 | 3.97 | 20.804 | 13 |
| 17 | Zn 65 | 0.0171 0.0104 0.0000 | 1.61 | 8.201 | 13 |
| 18 | Zn 65 | −0.0001 −0.0100 0.0173 | 1.96 | 8.777 | 12 |
| 19 | W 81 | 0.0171 0.0104 0.0000 | 9.44 | 48.562 | 14 |
| 20 | W 81 | −0.0001 −0.0100 0.0173 | 9.66 | 46.971 | 13 |

## The run that the report quotes

```
DAV:   8    -0.156479766943E+04    0.27947E-03   -0.44139E-03  1656   0.956E-01    0.111E+00
DAV:   9    -0.156479682278E+04    0.84665E-03   -0.21475E-03  1544   0.779E-01    0.131E-01
DAV:  10    -0.156479681385E+04    0.89292E-05   -0.78176E-04  1712   0.191E-01    0.108E-01
DAV:  11    -0.156479686194E+04   -0.48098E-04   -0.10482E-04  1584   0.121E-01    0.112E-01
DAV:  12    -0.156479688130E+04   -0.19354E-04   -0.35355E-05  1264   0.597E-02    0.135E-02
DAV:  13    -0.156479688727E+04   -0.59754E-05   -0.11490E-05   848   0.548E-02    0.567E-03
DAV:  14    -0.156479688786E+04   -0.58937E-06   -0.14277E-06   608   0.187E-02
   1 F= -.15647969E+04 E0= -.15647969E+04  d E =-.235042E-31
```

```
  FREE ENERGIE OF THE ION-ELECTRON SYSTEM (eV)
  ---------------------------------------------------
  free  energy   TOTEN  =     -1564.79688786 eV

  energy  without entropy=    -1564.79688786  energy(sigma->0) =    -1564.79688786
 POSITION                                       TOTAL-FORCE (eV/Angst)
 -----------------------------------------------------------------------------------
    -10.31458      0.60148     -2.14042         0.163935      0.040718     -0.108267
    -14.97355      0.60148     -2.14143         0.015660     -0.006676      0.006259
    -10.31458      6.29721     -2.14042         0.023435     -0.008581      0.000905
     -5.65561      0.60148     -2.13940         0.002233      0.009003     -0.000775
    -10.27340      0.60148     -7.04795         0.033447      0.002977     -0.010792
     -5.61443      6.29721     -7.04693         0.020710     -0.002192     -0.003830
    -10.27340      6.29721     -7.04795         0.021815     -0.008374      0.004229
    -14.93237      6.29721     -7.04896         0.016048     -0.002124      0.007544
    -12.95966      0.60148     -0.31842        -0.029232     -0.006617      0.005750
    -17.61863      0.60148     -0.31943        -0.021596     -0.007589     -0.004534
     -3.64173      0.60148     -0.31639        -0.021542     -0.003490     -0.003447
     -8.30070      0.60148     -0.31741        -0.001594      0.009117     -0.002050
    -12.91848      0.60148     -5.22595        -0.035868     -0.006535     -0.000929
     -8.25952      6.29721     -5.22494        -0.021309     -0.008806     -0.001322
    -12.91848      6.29721     -5.22595        -0.026582      0.000952      0.008911
     -8.25952      0.60148     -5.22494         0.068637      0.043423     -0.020722
     -3.62114     -0.60148     -2.77016        -0.025898      0.011119     -0.002175
     -8.28011     -0.60148     -2.77117         0.008987      0.057476     -0.039796
    -12.93907     -0.60148     -2.77218        -0.038911     -0.002147      0.012185
     -8.28011      5.09426     -2.77117        -0.012263     -0.014546     -0.005266
    -12.89789      5.09426     -7.67971        -0.022561      0.003125      0.002353
     -8.23893     -0.60148     -7.67870        -0.005442      0.019264     -0.018156
     -3.57996      5.09426     -7.67769        -0.022705      0.004138     -0.002796
     -8.23893      5.09426     -7.67870        -0.022475     -0.000289      0.008161
    -10.29399      5.09426     -4.59418         0.025406      0.003262     -0.004575
     -5.63502     -0.60148     -4.59317         0.015285      0.011186      0.006002
    -10.29399     -0.60148     -4.59418         0.090918     -0.003731     -0.071762
     -5.63502      5.09426     -4.59317         0.013894     -0.003247      0.001483
    -10.25281      5.09426     -9.50171         0.025724      0.001154      0.004411
    -14.91178      5.09426     -9.50272         0.019330      0.002385      0.000668
     -0.93487      5.09426     -9.49968         0.024125      0.000942     -0.006491
     -5.59384      5.09426     -9.50070         0.022304      0.004006     -0.003077
    -10.47724      2.15090     -4.43266         0.159077     -0.074527      0.073534
    -15.13620      2.15090     -4.43368         0.015837     -0.014032      0.007125
     -1.15930      2.15090     -4.43064         0.026672     -0.031708      0.013286
     -5.81827      2.15090     -4.43165        -0.006980     -0.006773      0.010215
    -10.43605      2.15090     -9.34019         0.019952     -0.018963      0.009701
     -5.77709      7.84664     -9.33918         0.017335     -0.015391      0.005377
    -10.43605      7.84664     -9.34019         0.026906     -0.018416      0.017505
     -5.77709      2.15090     -9.33918         0.021852     -0.018161      0.010144
    -12.75583      2.15090     -2.93370        -0.034000     -0.017270     -0.012917
    -17.41479      2.15090     -2.93471        -0.020999     -0.019305     -0.008106
     -3.43789      2.15090     -2.93167        -0.030533     -0.025739     -0.013335
     -8.09686      2.15090     -2.93269         0.360382      0.345679      0.214651
    -12.71465      2.15090     -7.84123        -0.022329     -0.018088     -0.011185
     -8.05568      7.84664     -7.84022        -0.019160     -0.017896     -0.010651
    -12.71465      7.84664     -7.84123        -0.021421     -0.018584     -0.009105
     -8.05568      2.15090     -7.84022        -0.015134     -0.014052     -0.000758
    -12.77642      3.54483     -0.47994        -0.024525      0.021561     -0.011344
     -8.11745     -2.15090     -0.47892        -0.001170      0.009323     -0.001250
    -12.77642     -2.15090     -0.47994        -0.023648      0.017480     -0.009364
     -8.11745      3.54483     -0.47892        -0.013180      0.002500     -0.019929
    -12.73524      3.54483     -5.38747        -0.026541      0.025129     -0.012500
    -17.39420      3.54483     -5.38848         0.001136      0.012809     -0.004307
     -3.41730      3.54483     -5.38544        -0.030898      0.015511     -0.013873
     -8.07627      3.54483     -5.38645        -0.001746     -0.007545      0.017111
    -10.49783      3.54483     -1.97890         0.035565      0.024957      0.009966
     -5.83886     -2.15090     -1.97789         0.022038      0.021802      0.009714
    -10.49783     -2.15090     -1.97890         0.027073      0.005939      0.019670
     -5.83886      3.54483     -1.97789        -0.005969     -0.004115     -0.004372
    -10.45665      3.54483     -6.88643         0.026989      0.024589      0.011588
    -15.11561      3.54483     -6.88744         0.024655      0.020431      0.009985
     -1.13871      3.54483     -6.88440         0.028595      0.013362      0.001504
     -5.79768      3.54483     -6.88542         0.013651      0.012450      0.007693
    -11.61653      3.85887     -3.68318         0.004782     -0.006995     -0.005010
     -6.95756     -1.83687     -3.68217        -0.001958     -0.000972     -0.003768
    -11.61653     -1.83687     -3.68318         0.030425      0.047446     -0.008938
     -6.95756      3.85887     -3.68217         0.038837      0.067642     -0.014769
    -11.57535      3.85887     -8.59071         0.001153      0.012132     -0.002594
    -16.23432      3.85887     -8.59173        -0.001091      0.014238      0.005579
     -2.25742      3.85887     -8.58868         0.002583      0.010025      0.004766
     -6.91638      3.85887     -8.58970        -0.000631      0.010375     -0.003237
    -11.63712      1.83687     -1.22942         0.024152     -0.038498     -0.024909
    -16.29609      1.83687     -1.23043        -0.000130     -0.010728      0.000284
     -2.31919      1.83687     -1.22739         0.004772     -0.007101      0.000803
     -6.97816      1.83687     -1.22840         0.038134     -0.014924      0.065109
    -11.59594      1.83687     -6.13695         0.012503     -0.023677      0.024520
     -6.93697      7.53261     -6.13593        -0.000797     -0.007559      0.002209
    -11.59594      7.53261     -6.13695         0.004484     -0.004435     -0.000803
     -6.93697      1.83687     -6.13593         0.024532      0.001259     -0.033331
     -9.26998      1.05115     -3.68267        -0.831559     -0.477981     -0.116672
    -13.94602      1.04072     -3.68369         0.030872      0.026858     -0.001674
     -9.28705      6.73646     -3.68268        -0.010373      0.042691     -0.007936
     -4.62808      1.04072     -3.68166         0.041734      0.009230     -0.002716
     -9.24587      1.04072     -8.59021        -0.004466      0.017367      0.005829
     -4.58690      6.73646     -8.58919         0.003603      0.020230      0.009569
     -9.24587      6.73646     -8.59021        -0.010820      0.027635     -0.005485
    -13.90483      6.73646     -8.59122         0.005463      0.024207     -0.009690
     -9.30764      4.65502     -1.22891        -0.023197      0.000612      0.018136
     -4.64867     -1.04072     -1.22790         0.006403     -0.036831      0.011297
     -9.30764     -1.04072     -1.22891        -0.097616      0.034542     -0.043516
    -13.96661     -1.04072     -1.22992         0.027050     -0.000326     -0.004296
     -9.26646      4.65502     -6.13644        -0.024385     -0.000530     -0.018505
    -13.92542      4.65502     -6.13745         0.005716     -0.035664     -0.008663
     -9.26646     -1.04072     -6.13644        -0.152813     -0.056583      0.096354
     -4.60749      4.65502     -6.13543         0.019241     -0.015944      0.008183
 -----------------------------------------------------------------------------------
    total drift:                               -0.000221     -0.000587     -0.000165
```

## Frequencies at the wave vectors that the supercell holds, in THz

(0.250, −0.250, 0.500): 2.23 2.50 2.77 3.07 4.14 4.37 4.94 4.94 5.64 5.93 5.95 6.27 7.02 7.28 8.53 8.77 9.11 9.31 10.06 10.92 11.21 11.52 11.95 12.11 13.69 14.50 15.45 16.56 19.95 20.07 20.79 22.24 23.72 24.03 26.50 27.29

(0.500, 0.000, 0.000): 2.28 2.41 2.48 4.11 4.18 4.18 4.95 5.01 5.43 5.79 5.97 6.37 7.16 7.47 7.94 8.32 8.39 8.62 9.65 10.32 10.37 12.41 12.47 12.92 13.60 13.98 15.63 16.75 18.80 20.44 20.51 21.17 22.38 26.34 26.49 27.38

(−0.250, −0.250, 0.500): 2.60 2.82 2.91 3.08 3.91 4.10 4.55 4.95 5.36 5.59 5.96 6.47 7.55 7.77 8.11 8.65 8.91 9.51 9.89 10.73 10.87 11.78 12.47 12.72 14.15 14.98 15.57 16.75 17.47 19.69 21.15 21.31 23.09 25.34 26.77 27.18

(0.500, 0.500, 0.000): 2.73 2.73 2.89 2.89 4.19 4.19 4.77 4.77 5.76 5.76 6.42 6.42 7.11 7.11 8.55 8.55 9.17 9.17 10.17 10.17 10.89 10.89 12.95 12.95 13.48 13.48 16.53 16.53 19.02 19.02 21.50 21.50 24.42 24.42 26.81 26.81

(0.000, 0.500, 0.000): 2.74 2.74 3.19 3.19 3.85 3.85 4.96 4.96 5.56 5.56 6.28 6.28 7.37 7.37 7.80 7.80 9.22 9.22 10.31 10.31 11.07 11.07 12.57 12.57 14.34 14.34 16.22 16.22 20.05 20.05 21.31 21.31 24.59 24.59 26.65 26.65

Further known sources of error: the electrons' incomplete convergence.
